# Phonons of SnO2 in DFT: Nb2V6SnO21

Calculated with VASP (r²SCAN+rVV10) and phonopy.

## The displacements

| Run | Atom | Displacement (Å) | Energy above the undisplaced cell (meV) | Restoring force over displacement (eV/Å²) | Electronic steps |
| --- | --- | --- | --- | --- | --- |
| 1 | O 1 | 0.0000 0.0190 −0.0064 | 3.65 | 14.771 | 13 |
| 2 | O 1 | 0.0179 −0.0089 0.0000 | 2.06 | 6.457 | 18 |
| 3 | O 1 | −0.0089 0.0000 −0.0179 | 4.09 | 16.456 | 14 |
| 4 | O 14 | 0.0000 0.0190 −0.0064 | 3.78 | 14.813 | 40 |
| 5 | O 14 | 0.0179 −0.0089 0.0000 | 5.28 | 23.079 | 11 |
| 6 | O 14 | −0.0089 0.0000 −0.0179 | 4.09 | 16.457 | 11 |
| 7 | Sn 53 | 0.0000 0.0190 −0.0064 | 5.52 | 23.678 | 12 |
| 8 | Sn 53 | 0.0179 −0.0089 0.0000 | 5.72 | 24.714 | 19 |
| 9 | Sn 53 | −0.0089 0.0000 −0.0179 | 7.06 | 31.325 | 12 |
| 10 | Sn 66 | 0.0000 0.0190 −0.0064 | 5.53 | 23.785 | 21 |
| 11 | Sn 66 | 0.0179 −0.0089 0.0000 | 4.91 | 20.601 | 16 |
| 12 | Sn 66 | −0.0089 0.0000 −0.0179 | 7.04 | 31.196 | 18 |
| 13 | O 1 | 0.0000 −0.0190 0.0064 | 3.82 | 14.773 | 15 |
| 14 | O 1 | −0.0179 0.0089 0.0000 | 2.09 | 6.445 | 12 |
| 15 | O 1 | 0.0089 0.0000 0.0179 | 3.91 | 15.647 | 11 |
| 16 | O 14 | 0.0000 −0.0190 0.0064 | 3.68 | 14.809 | 40 |
| 17 | O 14 | −0.0179 0.0089 0.0000 | 5.39 | 22.480 | 19 |
| 18 | O 14 | 0.0089 0.0000 0.0179 | 3.91 | 15.662 | 16 |
| 19 | Sn 53 | 0.0000 −0.0190 0.0064 | 5.51 | 23.681 | 18 |
| 20 | Sn 53 | −0.0179 0.0089 0.0000 | 5.73 | 24.711 | 16 |
| 21 | Sn 53 | 0.0089 0.0000 0.0179 | 7.02 | 31.323 | 21 |
| 22 | Sn 66 | 0.0000 −0.0190 0.0064 | 5.57 | 23.580 | 18 |
| 23 | Sn 66 | −0.0179 0.0089 0.0000 | 4.90 | 20.576 | 12 |
| 24 | Sn 66 | 0.0089 0.0000 0.0179 | 7.01 | 31.229 | 12 |

## The run that the report quotes

```
DAV:  15    -0.108341516339E+04    0.39713E-03   -0.77049E-04 11752   0.542E-01    0.227E+00
DAV:  16    -0.108341482736E+04    0.33603E-03   -0.56154E-04 11344   0.515E-01    0.138E+00
DAV:  17    -0.108341469465E+04    0.13271E-03   -0.52660E-04 11760   0.256E-01    0.939E-01
DAV:  18    -0.108341461081E+04    0.83838E-04   -0.30862E-05  8992   0.150E-01    0.636E-01
DAV:  19    -0.108341449579E+04    0.11502E-03   -0.27731E-04 11184   0.209E-01    0.205E-01
DAV:  20    -0.108341448388E+04    0.11909E-04   -0.11795E-04  8400   0.139E-01    0.623E-02
DAV:  21    -0.108341448396E+04   -0.76485E-07   -0.12980E-05  6544   0.590E-02
   1 F= -.10834145E+04 E0= -.10834145E+04  d E =-.241516E-21
```

```
  FREE ENERGIE OF THE ION-ELECTRON SYSTEM (eV)
  ---------------------------------------------------
  free  energy   TOTEN  =     -1083.41448396 eV

  energy  without entropy=    -1083.41448396  energy(sigma->0) =    -1083.41448396
 POSITION                                       TOTAL-FORCE (eV/Angst)
 -----------------------------------------------------------------------------------
      5.66914     -3.82536     -8.00147         0.008340      0.006191      0.004848
      5.66914     -3.82536     -4.80088         0.006656      0.011124      0.002184
      5.66914      5.66914     -4.80088         0.002761      0.003553     -0.003900
      0.92189      5.66914    -11.20206         0.001571     -0.000398     -0.001930
      0.92189      0.92189     -8.00147        -0.004481      0.004328     -0.001215
      0.92189      0.92189     -4.80088        -0.000785      0.001510      0.006087
      0.92189      0.92189     -1.60029         0.004887      0.001324     -0.003643
      5.66914      0.92189     -8.00147        -0.002608     -0.012416      0.078334
      5.66914      0.92189     -4.80088         0.066712      0.058212      0.121514
      5.66914      0.92189     -1.60029         0.000403      0.002161     -0.016246
      0.92189      5.66914     -8.00147         0.002258      0.004147      0.003601
      0.92189      5.66914     -4.80088         0.001616      0.004006     -0.000312
     -3.82536      5.66914    -11.20206         0.003754      0.004765     -0.009611
     -1.45174      1.45174     -6.40118        -0.004402      0.004658      0.001139
      8.04277     -3.29551     -3.20059        -0.000416      0.000056     -0.002609
      3.29551     -3.29551     -9.60177         0.003631     -0.014873     -0.010883
      3.29551      6.19899     -9.60177         0.005286     -0.007805      0.016592
      3.29551      1.45174     -6.40118         0.042983     -0.034032      0.035816
      3.29551      1.45174     -3.20059         0.019053     -0.015463     -0.005972
     -1.45174      1.45174     -9.60177         0.006277     -0.006250     -0.002271
     -1.45174      6.19899     -6.40118        -0.002716     -0.006484      0.017368
      8.04277      1.45174     -3.20059        -0.008772     -0.003056     -0.013009
      3.29551      1.45174     -9.60177        -0.008212      0.010438     -0.015301
      3.29551      6.19899     -6.40118         0.003787      0.003732     -0.004015
      3.29551      6.19899     -3.20059         0.003077     -0.002906     -0.003210
     -1.45174      6.19899     -9.60177         0.010835     -0.004799     -0.004302
      6.19899     -1.45174     -6.40118         0.036455     -0.027640      0.034386
      6.19899     -1.45174     -3.20059        -0.015274      0.018090     -0.015506
      1.45174     -1.45174     -9.60177        -0.014839      0.004110     -0.013593
      1.45174     -1.45174     -6.40118        -0.009700      0.000624      0.016893
      1.45174      3.29551     -6.40118        -0.011343      0.011331      0.000655
      1.45174      3.29551     -3.20059        -0.000461      0.000440     -0.002423
     -3.29551      3.29551     -9.60177         0.012300     -0.008128     -0.006044
      6.19899      3.29551     -6.40118        -0.001844     -0.001325      0.016500
      6.19899      3.29551     -3.20059        -0.003021     -0.009016     -0.010689
      1.45174      3.29551     -9.60177        -0.007951      0.006621     -0.002842
      1.45174     -1.45174     -3.20059         0.003559      0.002389     -0.004297
      1.45174      8.04277     -3.20059        -0.003302      0.003210     -0.003582
     -3.29551      8.04277     -9.60177        -0.004052      0.010510     -0.004156
     -0.92189      3.82536     -8.00147        -0.006786     -0.006403      0.005353
     -0.92189      3.82536     -4.80088        -0.011428     -0.003349     -0.000500
      8.57262     -0.92189     -1.60029        -0.006709     -0.005429     -0.016558
      3.82536     -0.92189     -8.00147         0.051925      0.040879      0.106352
      3.82536      3.82536     -8.00147         0.000425      0.003802      0.001837
      3.82536      3.82536     -4.80088         0.001925     -0.000922      0.004169
     -0.92189      3.82536    -11.20206        -0.002719     -0.006373     -0.004170
     -0.92189      8.57262     -8.00147        -0.004445     -0.003212      0.003796
     -0.92189      8.57262     -4.80088        -0.004757     -0.007133     -0.003088
      3.82536      3.82536    -11.20206        -0.004560     -0.003805     -0.004218
      3.82536     -0.92189     -4.80088        -0.012236     -0.022331      0.081888
      3.82536     -0.92189     -1.60029        -0.002462     -0.001944     -0.009712
     -0.92189     -0.92189     -8.00147        -0.004977     -0.003327     -0.000807
      4.75612      0.00000     -6.38325        -0.200543      0.022187     -0.599689
      4.74725      0.00000     -3.20059        -0.019839     -0.011872      0.113252
      0.00000      0.00000     -9.60177         0.004858     -0.003997      0.012690
     -0.00000      0.00000     -6.40118         0.012988     -0.005564     -0.005957
      0.00000      4.74725     -6.40118         0.011150     -0.004765     -0.006286
      0.00000      4.74725     -3.20059         0.008784     -0.002226      0.012097
      4.74725     -0.00000     -9.60177        -0.021321     -0.010720      0.111826
      4.74725      4.74725     -6.40118        -0.005932     -0.005596     -0.001916
      4.74725      4.74725     -3.20059        -0.001458      0.009042      0.004366
      0.00000      4.74725     -9.60177        -0.001373      0.005059     -0.002341
     -0.00000      0.00000     -3.20059        -0.002355      0.002747     -0.001068
      0.00000      0.00000      0.00000        -0.003910      0.007955      0.004056
      4.74725      4.74725     -9.60177        -0.002800     -0.006035     -0.003570
     -2.37363      2.37363     -8.00147        -0.003994      0.001595     -0.023960
      7.12088     -2.37363     -4.80088         0.023076     -0.026857      0.010067
      7.12088     -2.37363     -1.60029         0.012890      0.000825      0.020167
      2.37363     -2.37363     -8.00147         0.042788      0.047487     -0.001306
      2.37363      2.37363     -8.00147         0.025187     -0.028018      0.009939
      2.37363      2.37363     -4.80088        -0.006288      0.000112     -0.026743
      2.37363      2.37363     -1.60029        -0.007024      0.008758      0.011607
     -2.37363      7.12088     -8.00147        -0.024892     -0.023964     -0.019351
      7.12088      2.37363     -4.80088         0.043654      0.046772     -0.000656
      2.37363      2.37363    -11.20206         0.010232      0.000428      0.023822
      2.37363     -2.37363     -4.80088        -0.025224     -0.021965     -0.017563
      2.37363      7.12088     -4.80088        -0.000149     -0.002103      0.008816
     -2.37363      7.12088    -11.20206        -0.003727     -0.002679      0.009004
 -----------------------------------------------------------------------------------
    total drift:                               -0.000866     -0.000864     -0.001615
```

## Frequencies at the wave vectors that the supercell holds, in THz

(−0.231, −0.308, 0.385): 2.93 3.91 5.11 5.67 6.64 7.07 7.21 7.55 9.23 9.77 15.07 15.38 15.77 16.47 17.99 18.68 22.04 22.46

(−0.308, −0.077, −0.154): 3.15 3.48 5.85 5.99 6.51 7.28 7.72 7.88 8.35 9.86 15.91 16.04 16.24 17.23 18.10 20.01 20.35 22.28

(−0.077, 0.231, 0.462): 3.24 3.68 4.04 4.47 5.92 6.04 7.46 7.69 10.43 10.58 14.15 14.25 15.67 15.95 18.27 18.34 22.68 22.85

(−0.462, 0.385, −0.231): 3.49 3.73 5.07 5.68 7.27 7.47 7.76 8.12 9.35 9.72 14.73 15.64 16.86 16.93 18.20 19.00 21.53 21.65

(0.385, −0.154, −0.308): 3.49 4.12 4.85 5.78 6.90 7.46 7.93 8.68 8.96 9.34 14.95 15.88 16.58 16.80 18.40 19.50 21.21 21.89

(0.154, −0.462, 0.077): 3.80 4.15 4.88 5.04 6.13 6.40 7.08 7.21 9.81 10.08 14.64 14.68 15.56 15.81 18.64 18.80 22.50 22.66

Further known sources of error: the phonons' missing dipole–dipole term.
